# The exfoliation calculation for F2-1: KY6AgAuBr21

Its self-consistent runs, the preliminary ones and those for corrections included. Energies and band edges depend on the cutoff and k-points, and different programs and functionals share no zero
| Program | Functional | Cutoff (eV) | Cell | Å³/atom | k-points | Energy (eV) | Pressure (GPa) | Largest force (eV/Å) |
| --- | --- | --- | --- | --- | --- | --- | --- | --- |
| VASP | r2scan+rvv10 | 600 | K2Ag2Y12Au2Br42 | 33.520 | 12 | −1053.85770 | 0.016 | 0.0284 |
| VASP | r2scan+rvv10 | 600 | K2Ag2Y12Au2Br42 | 93.803 | 4 | −1050.66657 | 0.025 | 0.2629 |
| VASP | r2scan+rvv10 | 600 | K2Ag2Y12Au2Br42 | 93.803 | 4 | −1050.74773 | 0.010 | 0.0182 |
| VASP | r2scan+rvv10 | 600 | K2Ag2Y12Au2Br42 | 94.554 | 4 | −1050.74629 | −0.015 | 0.0159 |
| VASP | r2scan+rvv10 | 600 | K2Ag2Y12Au2Br42 | 94.554 | 4 | −1050.74551 | −0.016 | 0.0100 |
| VASP | r2scan+rvv10 | 600 | K2Ag2Y12Au2Br42 | 93.800 | 4 | −1050.74783 | 0.019 | 0.0068 |
| VASP | r2scan+rvv10 | 600 | K2Ag2Y12Au2Br42 | 94.061 | 4 | −1050.75191 | 0.008 | 0.0065 |
| VASP | r2scan+rvv10 | 600 | K2Ag2Y12Au2Br42 | 33.520 | 12 | −1053.85046 | 0.023 | 0.0334 |
| VASP | r2scan+rvv10 | 600 | K2Ag2Y12Au2Br42 | 33.520 | 12 | −1053.84453 | 0.023 | 0.0251 |
| VASP | r2scan+rvv10 | 600 | K2Ag2Y12Au2Br42 | 33.310 | 12 | −1053.74883 | 0.061 | 0.2506 |
| VASP | r2scan+rvv10 | 600 | K2Ag2Y12Au2Br42 | 34.306 | 12 | −1053.78521 | −0.080 | 0.0924 |
| VASP | r2scan+rvv10 | 600 | K2Ag2Y12Au2Br42 | 33.630 | 12 | −1053.76095 | 0.009 | 0.2474 |
| VASP | r2scan+rvv10 | 600 | K2Ag2Y12Au2Br42 | 33.310 | 12 | −1053.64992 | 0.090 | 0.4027 |
| VASP | r2scan+rvv10 | 600 | K2Ag2Y12Au2Br42 | 33.808 | 12 | −1053.68244 | −0.005 | 0.2934 |
| VASP | r2scan | 600 | K2Ag2Y12Au2Br42 | 33.520 | 12 | −1068.93862 | 0.615 | 0.0318 |
| VASP | r2scan | 600 | K2Ag2Y12Au2Br42 | 94.061 | 4 | −1068.36629 | 0.134 | 0.0357 |
